# Vibrations at the zone centre, in DFT: RbXeF3, polymorph S11

The nominal charges in RbXeF3 are Rb +1, Xe +2 and F -1.

Settings, polymorph S11 of RbXeF3
Our DFT code, 500 eV, 0 K, no spin or spin–orbit coupling; structure and forces: r²SCAN+rVV10
error bars cover: k-mesh, cutoff, step and force noise; never the functional's error or temperature
not calculated: wave vectors other than Γ, anharmonicity

Optical modes at Γ, polymorph S11 of RbXeF3: P-1, 10 atoms, 21.78 Å³/atom
modes: 27; imaginary: 0; noise floor of the force constants, for the lowest mode: 2 cm⁻¹
total energy at rest: -2222.9952 eV/atom, comparable only within one build of our DFT code
Raman active: 15Ag; infrared active: 12Au; silent: none
mode  cm⁻¹         symmetry  kinetic energy; motion
1     23.6         Ag        Xe 76%, F 24%; shifts XeF₂ groups
2     25.0         Au        Rb 51%, Xe 28%, F 21%
17    180.1 ± 0.1  Au        F 76%, Rb 22%
26    487.5        Ag        F 98%; stretches Xe–F symmetrically
27    491.3 ± 0.8  Au        F 100%; stretches Xe–F symmetrically

The learned potential's modes at Γ less DFT's, paired in order, polymorph S11 of RbXeF3
mean: +3.5 cm⁻¹; root mean square: 7.9; largest in size: 23.0
the potential's lowest: 23 cm⁻¹; its highest: 514

Wall time and hardware
Our DFT code, r²SCAN+rVV10, a relaxation of the cell and the atoms: 10 atoms (P-1 at rest), 6×4×3 k-points, 500 eV, 152 s on 16 CPU threads (Intel(R) Xeon(R) Processor @ 2.50GHz)
Our DFT code, r²SCAN+rVV10, the forces and stress at rest: 10 atoms (P-1 at rest), 6×4×3 k-points, 500 eV, 9 s on 16 CPU threads (Intel(R) Xeon(R) Processor @ 2.30GHz)
Our DFT code, r²SCAN+rVV10, the forces of a displaced cell: 10 atoms (P-1 at rest), 6×4×3 k-points, 500 eV, 19 s (median of 12 runs) on 16 CPU threads (Intel(R) Xeon(R) Processor @ 2.50GHz)
Our DFT code, r²SCAN+rVV10, the forces of a displaced cell: 10 atoms (P-1 at rest), 6×4×3 k-points, 500 eV, 8 s (median of 18 runs) on 16 CPU threads (Intel(R) Xeon(R) Processor @ 2.30GHz)
Our DFT code, r²SCAN+rVV10, the forces of a frozen mode: 10 atoms (P-1 at rest), 6×4×3 k-points, 500 eV, 7 s (median of 2 runs) on 16 CPU threads (Intel(R) Xeon(R) Processor)
Our DFT code, r²SCAN+rVV10, the forces of a frozen mode: 10 atoms (P-1 at rest), 6×4×3 k-points, 500 eV, 17 s (median of 2 runs) on 16 CPU threads (Intel(R) Xeon(R) Processor @ 2.50GHz)
Our DFT code, r²SCAN+rVV10, the forces of a frozen mode: 10 atoms (P-1 at rest), 8×6×4 k-points, 500 eV, 40 s (median of 4 runs) on 16 CPU threads (Intel(R) Xeon(R) Processor @ 2.50GHz)
Our DFT code, r²SCAN+rVV10, the forces of a frozen mode: 10 atoms (P-1 at rest), 6×4×3 k-points, 650 eV, 9 s (median of 2 runs) on 16 CPU threads (Intel(R) Xeon(R) Processor)
Our DFT code, r²SCAN+rVV10, the forces of a frozen mode: 10 atoms (P-1 at rest), 6×4×3 k-points, 650 eV, 27 s (median of 2 runs) on 16 CPU threads (Intel(R) Xeon(R) Processor @ 2.50GHz)
